# A search for the first decomposition for S1: Ba5Eu2Se4O16

Its self-consistent runs, the preliminary ones and those for corrections included. Energies and band edges depend on the program, functional, cutoff and k-points. VASP's pressures are less well converged than its energies
| Program | Functional | Cutoff (eV) | Cell | Å³/atom | k-points | Energy (eV) | Pressure (GPa) | Largest force (eV/Å) |
| --- | --- | --- | --- | --- | --- | --- | --- | --- |
| VASP | r2scan+rvv10 (spin) | 500 | Ba2Eu4O8 | 16.607 | 11 | −300.25066 |  | 0.0608 |
| VASP | r2scan+rvv10 (spin) | 600 | Ba2Eu4O8 | 16.447 | 14 | −300.28848 | 0.026 | 0.0097 |
| VASP | r2scan+rvv10 (spin) | 500 | Ba2Eu4O8 | 16.447 | 23 | −300.20024 |  | 0.0220 |
| VASP | r2scan+rvv10 (spin) | 500 | Ba2Eu4O8 | 16.447 | 23 | −300.26245 |  | 0.0111 |
| VASP | r2scan+rvv10 (spin) | 500 | Ba2Eu4O8 | 16.447 | 23 | −300.26188 |  | 0.0174 |
| VASP | r2scan+rvv10 (spin) | 500 | Ba4Eu8O16 | 16.447 | 21 | −600.43251 |  | 0.0296 |
| VASP | r2scan+rvv10 (spin) | 500 | Ba2Eu4O8 | 16.447 | 28 | −300.26247 |  | 0.0108 |
| VASP | r2scan+rvv10 (spin) | 600 | Ba2Eu4O8 | 16.447 | 50 | −300.28732 | 0.038 | 0.0187 |
| VASP | r2scan+rvv10 (spin) | 500 | Ba2Se2O6 | 17.486 | 12 | −138.80840 |  | 0.0664 |
| VASP | r2scan+rvv10 | 600 | Ba2Se2O6 | 17.115 | 11 | −138.82769 | 0.032 | 0.0085 |
| VASP | r2scan+rvv10 | 600 | Ba2Se2O6 | 17.115 | 42 | −138.82789 | 0.005 | 0.0079 |
| VASP | r2scan+rvv10 (spin) | 500 | Se8O18 | 13.117 | 6 | −231.99294 |  | 0.2208 |
| VASP | r2scan+rvv10 | 600 | Se8O18 | 12.333 | 6 | −232.18134 | −0.005 | 0.0147 |
| VASP | r2scan+rvv10 | 600 | Se8O18 | 12.333 | 15 | −232.18119 | −0.016 | 0.0147 |
| VASP | r2scan+rvv10 (spin) | 500 | Se8O16 | 15.414 | 7 | −223.52324 |  | 0.1769 |
| VASP | r2scan+rvv10 | 600 | Se8O16 | 14.462 | 5 | −223.63395 | 0.028 | 0.0123 |
| VASP | r2scan+rvv10 | 600 | Se8O16 | 14.462 | 12 | −223.63981 | 0.015 | 0.0177 |
| VASP | r2scan+rvv10 (spin) | 500 | Se8O16 | 15.807 | 9 | −223.33287 |  | 0.3603 |
| VASP | r2scan+rvv10 | 600 | Se8O16 | 14.481 | 6 | −223.62556 | −0.017 | 0.0227 |
| VASP | r2scan+rvv10 | 600 | Se8O16 | 14.481 | 16 | −223.63951 | −0.025 | 0.0261 |
| VASP | r2scan+rvv10 (spin) | 500 | Se4O8 | 15.164 | 10 | −111.67901 |  | 0.2497 |
| VASP | r2scan+rvv10 | 600 | Se4O8 | 13.922 | 8 | −111.76552 | −0.002 | 0.0059 |
| VASP | r2scan+rvv10 | 600 | Se4O8 | 13.926 | 10 | −111.76545 | 0.024 | 0.0017 |
| VASP | r2scan+rvv10 | 600 | Se4O8 | 13.926 | 30 | −111.77027 | −0.013 | 0.0024 |
| VASP | r2scan+rvv10 (spin) | 500 | Ba1O1 | 21.256 | 10 | −38.77653 |  | 0.0000 |
| VASP | r2scan+rvv10 | 600 | Ba1O1 | 21.052 | 8 | −38.77646 | −0.031 | 0.0000 |
| VASP | r2scan+rvv10 | 600 | Ba1O1 | 21.052 | 29 | −38.77855 | −0.047 | 0.0000 |
| VASP | r2scan+rvv10 (spin) | 500 | O9Eu4Ba3 | 17.942 | 5 | −338.21650 |  | 0.3446 |
| VASP | r2scan+rvv10 (spin) | 600 | O9Eu4Ba3 | 17.749 | 8 | −338.27899 | 0.098 | 0.0185 |
| VASP | r2scan+rvv10 (spin) | 500 | O9Eu4Ba3 | 17.749 | 9 | −338.04309 |  | 0.1907 |
| VASP | r2scan+rvv10 (spin) | 500 | O9Eu4Ba3 | 17.749 | 9 | −338.25531 |  | 0.0157 |
| VASP | r2scan+rvv10 (spin) | 500 | O9Eu4Ba3 | 17.749 | 9 | −337.88988 |  | 0.4665 |
| VASP | r2scan+rvv10 (spin) | 500 | O9Eu4Ba3 | 17.749 | 9 | −337.98345 |  | 0.0850 |
| VASP | r2scan+rvv10 (spin) | 500 | O9Eu4Ba3 | 17.749 | 9 | −338.11721 |  | 0.0784 |
| VASP | r2scan+rvv10 (spin) | 500 | O9Eu4Ba3 | 17.749 | 9 | −338.05268 |  | 0.1363 |
| VASP | r2scan+rvv10 (spin) | 500 | O18Eu8Ba6 | 17.749 | 34 | −676.90246 |  | 0.3744 |
| VASP | r2scan+rvv10 (spin) | 500 | O9Eu4Ba3 | 17.749 | 24 | −338.25588 |  | 0.0161 |
| VASP | r2scan+rvv10 (spin) | 500 | O18Eu8Ba6 | 17.749 | 9 | −676.41953 |  | 0.0892 |
| VASP | r2scan+rvv10 (spin) | 500 | O9Eu4Ba3 | 17.749 | 18 | −338.25523 |  | 0.0160 |
| VASP | r2scan+rvv10 (spin) | 500 | O9Eu4Ba3 | 17.746 | 20 | −338.48331 |  | 0.3046 |
| VASP | r2scan+rvv10 (spin) | 500 | O9Eu4Ba3 | 17.749 | 8 | −338.25630 |  | 0.0156 |
| VASP | r2scan+rvv10 (spin) | 500 | O9Eu4Ba3 | 17.746 | 20 | −338.45542 |  | 0.3240 |
| VASP | r2scan+rvv10 (spin) | 500 | O9Eu4Ba3 | 17.746 | 20 | −338.41449 |  | 0.3391 |
| VASP | r2scan+rvv10 (spin) | 500 | O9Eu4Ba3 | 17.746 | 20 | −338.39323 |  | 0.3981 |

Further known sources of error: forms, sites, paths or phases that the search missed.
